# Powder patterns and thermal motion: Sm4Au3Br11, polymorph S2

DFT here is VASP in r²SCAN+rVV10.

The nominal charges in Sm4Au3Br11 are Sm +2, Au +1 and Br -1.

Conventional cell of polymorph S2 at 300 K, from DFT's static cell and the learned potential's expansion by zero-point and thermal motion together
| Space group | a (Å) | b | c | α (°) | β | γ |
| --- | --- | --- | --- | --- | --- | --- |
| P1 | 7.492 | 8.372 | 18.712 | 96.1 | 101.3 | 104.8 |

Its highest X-ray peaks from 2θ = 3.1° to 70°, simulated for a wavelength of 1.5406 Å and lines 0.12° wide, each given by the reflection that adds the most at its top, and how far the learned potential's own cell would shift that
| h k l | d (Å) | 2θ (°) | Peak's height (highest = 100) | Shift in 2θ (°) |
| --- | --- | --- | --- | --- |
| 0 0 1 | 18.098 | 4.88 | 100 | 0.20 |
| 0 0 2 | 9.049 | 9.77 | 17 | 0.40 |
| 1 0 0 | 7.045 | 12.55 | 22 | −0.26 |
| −2 2 1 | 3.110 | 28.68 | 11 | 0.01 |
| 0 0 6 | 3.016 | 29.59 | 21 | 1.25 |
| 1 2 2 | 2.756 | 32.46 | 9 | −0.07 |

Mean square displacements in S2 at 300 K, in the learned potential (Å²)
| Br | Sm | Au |
| --- | --- | --- |
| 0.0187 | 0.0161 | 0.0202 |

Limits and warnings
Texture, absorption, anomalous scattering and diffuse scattering are left out.
The neutron pattern is the nuclei's alone, with no magnetic lines.
Neutrons are strongly absorbed by natural Sm, and that absorption is left out.
In S2 41% of the rms force at 600 K isn't harmonic, so its values at that temperature and above are rough.
No separate long-range electric term is added to the phonons, so the splitting of longitudinal from transverse optical modes is missing at Γ and rough near it.


DFT did not finish relaxing S2, so its peaks' angles, and their shifts in the learned potential's cell, are for a cell that isn't
  at DFT's minimum.